# HSE06 under pressure for S2: CaAlSClO

Its self-consistent runs, the preliminary ones and those for corrections included. Energies and band edges depend on the cutoff and k-points, and different programs and functionals share no zero. A gap that is reported also takes in k-points off these meshes
| Program | Functional | Cutoff (eV) | Cell | Å³/atom | k-points | Energy (eV) | Band edges on its mesh (eV) | Pressure (GPa) | Largest force (eV/Å) |
| --- | --- | --- | --- | --- | --- | --- | --- | --- | --- |
| Our DFT code | r2scan+rvv10 | 500 | Ca12Al12O12S12Cl12 | 20.964 | 19 | −59130.44651 | 4.2457 7.7876 | 0.023 | 0.0012 |
| Our DFT code | r2scan+rvv10 | 500 | Ca12Al12O12S12Cl12 | 21.175 | 19 | −59130.40994 | 4.1532 7.6403 | −0.421 | 0.0008 |
| Our DFT code | r2scan+rvv10 | 500 | Ca12Al12O12S12Cl12 | 21.175 | 19 | −59130.41070 | 4.1587 7.6419 | −0.422 | 0.0010 |
| Our DFT code | r2scan+rvv10 | 500 | Ca12Al12O12S12Cl12 | 21.175 | 19 | −59130.43027 | 4.1573 7.6725 | −0.263 | 0.0021 |
| Our DFT code | r2scan+rvv10 | 500 | Ca12Al12O12S12Cl12 | 20.964 | 19 | −59130.43707 | 4.2451 7.7899 | 0.004 | 0.0020 |
| Our DFT code | r2scan+rvv10 | 500 | Ca12Al12O12S12Cl12 | 20.964 | 19 | −59130.43764 | 4.2403 7.7845 | 0.026 | 0.0015 |
| Our DFT code | r2scan+rvv10 | 500 | Ca12Al12O12S12Cl12 | 20.964 | 19 | −59130.42508 | 4.2512 7.7925 | 0.025 | 0.0008 |
| Our DFT code | r2scan+rvv10 | 500 | Ca12Al12O12S12Cl12 | 20.549 | 19 | −59130.38259 | 4.4293 8.0456 | 0.791 | 0.0015 |
| Our DFT code | r2scan+rvv10 | 500 | Ca12Al12O12S12Cl12 | 21.388 | 19 | −59130.39513 | 4.0621 7.5307 | −0.676 | 0.0016 |
| Our DFT code | r2scan+rvv10 | 500 | Ca12Al12O12S12Cl12 | 20.549 | 19 | −59130.38281 | 4.4292 8.0457 | 0.792 | 0.0015 |
| Our DFT code | r2scan+rvv10 | 500 | Ca12Al12O12S12Cl12 | 21.388 | 19 | −59130.39502 | 4.0626 7.5306 | −0.680 | 0.0016 |
| Our DFT code | hse06 | 500 | Ca12Al12O12S12Cl12 | 20.964 | 3 | −58978.80879 | 3.8181 7.9979 |  |  |
| Our DFT code | r2scan+rvv10 | 500 | Ca12Al12O12S12Cl12 | 20.549 | 7 | −59130.38135 | 4.4366 8.0458 |  |  |
| Our DFT code | r2scan+rvv10 | 500 | Ca12Al12O12S12Cl12 | 20.964 | 7 | −59130.44521 | 4.2542 7.7877 |  |  |
| Our DFT code | r2scan+rvv10 | 500 | Ca12Al12O12S12Cl12 | 21.388 | 7 | −59130.39370 | 4.0720 7.5306 |  |  |
| Our DFT code | hse06 | 500 | Ca12Al12O12S12Cl12 | 20.549 | 3 | −58978.57796 | 4.0040 8.2520 |  |  |
| Our DFT code | hse06 | 500 | Ca12Al12O12S12Cl12 | 20.964 | 3 | −58978.80691 | 3.8219 7.9936 |  |  |
| Our DFT code | hse06 | 500 | Ca12Al12O12S12Cl12 | 21.388 | 3 | −58978.91902 | 3.6400 7.7368 |  |  |
